# A search for the whole electrode reaction for S15: Ca2GaBr3O10

Its self-consistent runs, the preliminary ones and those for corrections included. Energies and band edges depend on the cutoff and k-points, and different programs and functionals share no zero
| Program | Functional | Cutoff (eV) | Cell | Å³/atom | k-points | Energy (eV) | Pressure (GPa) | Largest force (eV/Å) |
| --- | --- | --- | --- | --- | --- | --- | --- | --- |
| VASP | r2scan+rvv10 (spin) | 500 | O8 | 12.975 | 12 | −45.84282 |  | 0.6843 |
| VASP | r2scan+rvv10 (spin) | 600 | O8 | 16.454 | 12 | −46.56325 | 0.070 | 0.0352 |
| VASP | r2scan+rvv10 (spin) | 600 | O8 | 16.393 | 9 | −46.56359 | 0.007 | 0.0042 |
| VASP | r2scan+rvv10 | 500 | O8 | 16.393 | 9 | −40.87265 |  | 0.2181 |
| VASP | r2scan+rvv10 (spin) | 500 | O8 | 16.393 | 9 | −46.54343 |  | 0.1065 |
| VASP | r2scan+rvv10 (spin) | 500 | O8 | 16.393 | 9 | −46.54144 |  | 0.0978 |
| VASP | r2scan+rvv10 (spin) | 500 | O16 | 16.393 | 9 | −93.06973 |  | 0.0946 |
| VASP | r2scan+rvv10 (spin) | 500 | O16 | 16.393 | 10 | −93.08538 |  | 0.0902 |
| VASP | r2scan+rvv10 (spin) | 600 | O8 | 16.393 | 26 | −46.56325 | −0.108 | 0.0045 |
| VASP | r2scan+rvv10 (spin) | 500 | O8 | 12.975 | 24 | −45.84319 |  | 0.6848 |
| VASP | r2scan+rvv10 (spin) | 500 | O8 | 12.975 | 24 | −46.15198 |  | 0.6853 |
| VASP | r2scan+rvv10 (spin) | 500 | O16 | 12.975 | 22 | −92.15458 |  | 0.7489 |
| VASP | r2scan+rvv10 (spin) | 500 | Br2Ca1O1 | 24.312 | 18 | −50.49005 |  | 0.1388 |
| VASP | r2scan+rvv10 | 600 | Br2Ca1O1 | 23.500 | 14 | −50.50792 | −0.035 | 0.0073 |
| VASP | r2scan+rvv10 | 600 | Br2Ca1O1 | 23.500 | 59 | −50.51127 | −0.054 | 0.0078 |
| VASP | r2scan+rvv10 (spin) | 500 | Br2Ca2Ga2O4 | 17.071 | 12 | −119.01819 |  | 0.1090 |
| VASP | r2scan+rvv10 | 600 | Br2Ca2Ga2O4 | 16.791 | 11 | −119.05224 | 0.014 | 0.0177 |
| VASP | r2scan+rvv10 | 600 | Br2Ca2Ga2O4 | 16.791 | 39 | −119.05462 | −0.018 | 0.0177 |
| VASP | r2scan+rvv10 (spin) | 500 | Ca1Br2 | 35.056 | 20 | −44.69833 |  | 0.0141 |
| VASP | r2scan+rvv10 | 600 | Ca1Br2 | 32.363 | 12 | −44.72710 | −0.009 | 0.0013 |
| VASP | r2scan+rvv10 | 600 | Ca1Br2 | 32.318 | 12 | −44.72714 | −0.000 | 0.0004 |
| VASP | r2scan+rvv10 | 600 | Ca1Br2 | 32.318 | 60 | −44.73030 | −0.004 | 0.0032 |
| VASP | r2scan+rvv10 (spin) | 500 | Ca2Br4 | 33.044 | 10 | −89.39726 |  | 0.0088 |
| VASP | r2scan+rvv10 | 600 | Ca2Br4 | 32.119 | 9 | −89.41488 | 0.013 | 0.0070 |
| VASP | r2scan+rvv10 | 600 | Ca2Br4 | 32.119 | 30 | −89.42229 | 0.006 | 0.0086 |
| VASP | r2scan+rvv10 (spin) | 500 | Li1Br1 | 20.878 | 10 | −20.60768 |  | 0.0000 |
| VASP | r2scan+rvv10 | 600 | Li1Br1 | 20.242 | 8 | −20.60864 | 0.021 | 0.0000 |
| VASP | r2scan+rvv10 | 600 | Li1Br1 | 20.242 | 29 | −20.61835 | −0.082 | 0.0000 |
| VASP | r2scan+rvv10 (spin) | 500 | Ca1O1 | 13.799 | 16 | −24.02246 |  | 0.0000 |
| VASP | r2scan+rvv10 | 600 | Ca1O1 | 13.624 | 10 | −24.03012 | 0.025 | 0.0000 |
| VASP | r2scan+rvv10 | 600 | Ca1O1 | 13.624 | 35 | −24.03063 | 0.027 | 0.0000 |
| VASP | r2scan+rvv10 (spin) | 500 | Li2O1 | 7.961 | 16 | −19.90133 |  | 0.0000 |
| VASP | r2scan+rvv10 | 600 | Li2O1 | 7.968 | 10 | −19.90801 | 0.002 | 0.0000 |
| VASP | r2scan+rvv10 | 600 | Li2O1 | 7.968 | 35 | −19.90823 | 0.003 | 0.0000 |
| VASP | r2scan+rvv10 (spin) | 500 | Li40Ga8O32 | 9.463 | 5 | −604.28881 |  | 0.1671 |
| VASP | r2scan+rvv10 | 600 | Li40Ga8O32 | 9.387 | 4 | −604.49160 | 0.012 | 0.0347 |
| VASP | r2scan+rvv10 | 600 | Li40Ga8O32 | 9.387 | 12 | −604.49369 | 0.021 | 0.0343 |
